# Phonons of BaBr2 in DFT: Ba2Ge3Br16

Calculated with VASP (r²SCAN+rVV10) and phonopy.

## The displacements

| Run | Atom | Displacement (Å) | Energy above the undisplaced cell (meV) | Restoring force over displacement (eV/Å²) | Electronic steps |
| --- | --- | --- | --- | --- | --- |
| 1 | Br 1 | 0.0128 0.0154 0.0000 | 0.41 | 2.006 | 8 |
| 2 | Br 1 | −0.0128 0.0000 0.0154 | 0.41 | 2.314 | 8 |
| 3 | Br 17 | 0.0128 0.0154 0.0000 | 0.80 | 3.288 | 9 |
| 4 | Br 17 | −0.0128 0.0000 0.0154 | 0.19 | 3.643 | 8 |
| 5 | Ba 33 | 0.0128 0.0154 0.0000 | 0.67 | 3.610 | 9 |
| 6 | Ba 33 | −0.0128 0.0000 0.0154 | 0.75 | 2.896 | 9 |
| 7 | Br 1 | −0.0128 −0.0154 0.0000 | 0.41 | 2.055 | 9 |
| 8 | Br 1 | 0.0128 0.0000 −0.0154 | 0.53 | 2.388 | 9 |
| 9 | Br 17 | −0.0128 −0.0154 0.0000 | 0.52 | 3.295 | 8 |
| 10 | Br 17 | 0.0128 0.0000 −0.0154 | 1.25 | 3.562 | 8 |
| 11 | Ba 33 | −0.0128 −0.0154 0.0000 | 0.77 | 3.581 | 9 |
| 12 | Ba 33 | 0.0128 0.0000 −0.0154 | 0.41 | 2.877 | 8 |

## The run that the report quotes

```
DAV:   2    -0.978411086185E+03   -0.43012E-01   -0.11415E+00   824   0.459E+00    0.180E+00
DAV:   3    -0.978328012578E+03    0.83074E-01   -0.48619E-01   616   0.116E+00    0.452E-01
DAV:   4    -0.978331921741E+03   -0.39092E-02   -0.68325E-02   656   0.668E-01    0.298E-01
DAV:   5    -0.978332028597E+03   -0.10686E-03   -0.29423E-03   656   0.160E-01    0.148E-01
DAV:   6    -0.978331946064E+03    0.82532E-04   -0.16532E-03   648   0.764E-02    0.213E-02
DAV:   7    -0.978331981333E+03   -0.35268E-04   -0.15781E-04   600   0.271E-02    0.110E-02
DAV:   8    -0.978331982015E+03   -0.68266E-06   -0.12573E-05   600   0.112E-02
   1 F= -.97833198E+03 E0= -.97833198E+03  d E =-.311784E-19
```

```
  FREE ENERGIE OF THE ION-ELECTRON SYSTEM (eV)
  ---------------------------------------------------
  free  energy   TOTEN  =      -978.33198202 eV

  energy  without entropy=     -978.33198202  energy(sigma->0) =     -978.33198202
 POSITION                                       TOTAL-FORCE (eV/Angst)
 -----------------------------------------------------------------------------------
     -3.88213      8.63839      6.65289        -0.005966      0.006684      0.003401
     -3.88213      3.70217      6.65289        -0.005966     -0.006684      0.003401
    -12.12466      8.63839      6.65289        -0.000656     -0.000835      0.002919
     -3.88213     13.57462      6.65289        -0.000656      0.000835      0.002919
     -4.36041      6.17028      3.27288         0.000799      0.000000     -0.004132
      3.88213     11.10650      3.27288         0.000361      0.000168     -0.002949
     -4.36041     16.04273      3.27288        -0.000672      0.000000     -0.002501
     -4.36041     11.10650      3.27288         0.000361     -0.000168     -0.002949
     -8.00339      8.63839      8.23577        -0.000509     -0.000163     -0.002831
     -8.00339      3.70217      8.23577        -0.000509      0.000163     -0.002831
      0.23914      8.63839      8.23577         0.002114      0.002662     -0.001867
     -8.00339     13.57462      8.23577         0.002114     -0.002662     -0.001867
     -0.23914      6.17028      1.69000        -0.001330      0.000000      0.008296
     -8.48167     11.10650      1.69000         0.000233      0.000630      0.003645
     -0.23914     16.04273      1.69000         0.001406     -0.000000      0.004574
     -0.23914     11.10650      1.69000         0.000233     -0.000630      0.003645
     -1.19668      6.17028      5.66263         0.028116     -0.000000     -0.036617
     -9.42643     11.10650      5.64725        -0.010845      0.000313      0.025138
     -9.42643      6.17028      5.64725        -0.011107     -0.000000      0.025967
     -1.18390     11.10650      5.64725        -0.010845     -0.000313      0.025138
     -7.05863      8.63839      4.27852         0.010694      0.000196     -0.025898
      1.18390     13.57462      4.27852         0.010694     -0.000196     -0.025898
      1.18390      8.63839      4.27852         0.004497     -0.007741     -0.022653
     -7.05863     13.57462      4.27852         0.004497      0.007741     -0.022653
     -5.30517      6.17028      9.24141        -0.012728     -0.000000     -0.024782
    -13.54770     11.10650      9.24141        -0.010791     -0.000107     -0.025267
     -5.30517     16.04273      9.24141        -0.010344      0.000000     -0.026755
     -5.30517     11.10650      9.24141        -0.010791      0.000107     -0.025267
     -2.93737      8.63839      0.68436         0.011082     -0.000266      0.026316
     -2.93737      3.70217      0.68436         0.011082      0.000266      0.026316
      5.30517      8.63839      0.68436         0.010066      0.001755      0.027184
     -2.93737     13.57462      0.68436         0.010066     -0.001755      0.027184
     -2.07207      8.63839      3.77424         0.003900     -0.005637     -0.000792
     -2.07207      3.70217      3.77424         0.003900      0.005637     -0.000792
    -10.31460      8.63839      3.77424         0.004322     -0.000284     -0.008263
     -2.07207     13.57462      3.77424         0.004322      0.000284     -0.008263
     -6.17047      6.17028      6.15153        -0.001793      0.000000      0.008072
      2.07207     11.10650      6.15153        -0.003005      0.001754      0.009006
     -6.17047     16.04273      6.15153        -0.015773      0.000000      0.008893
     -6.17047     11.10650      6.15153        -0.003005     -0.001754      0.009006
     -6.19333      8.63839      1.18864         0.002741     -0.000147      0.006884
      2.04920     13.57462      1.18864         0.002741      0.000147      0.006884
      2.04920      8.63839      1.18864         0.005486      0.000460      0.005087
      2.04920      3.70217      1.18864         0.005486     -0.000460      0.005087
    -10.29173     16.04273      8.73713        -0.012295     -0.000000      0.024288
    -10.29173     11.10650      8.73713        -0.003890      0.001674     -0.007573
    -10.29173      6.17028      8.73713        -0.003945      0.000000     -0.008273
     -2.04920     11.10650      8.73713        -0.003890     -0.001674     -0.007573
 -----------------------------------------------------------------------------------
    total drift:                               -0.000098      0.000000      0.000172
```

## Frequencies at the wave vectors that the supercell holds, in THz

(0.250, 0.500, 0.500): 1.08 1.08 1.27 1.27 1.40 1.40 1.44 1.44 1.92 1.92 2.06 2.06 2.28 2.28 2.41 2.41 2.57 2.57 2.63 2.63 2.81 2.81 2.87 2.87 3.22 3.22 3.46 3.46 3.70 3.70 3.98 3.98 4.10 4.10 4.25 4.25

(0.500, 0.000, 0.000): 1.24 1.24 1.50 1.50 1.59 1.59 1.63 1.63 1.96 1.96 2.02 2.02 2.18 2.18 2.42 2.42 2.47 2.47 2.68 2.68 2.76 2.76 2.98 2.98 3.16 3.16 3.31 3.31 3.85 3.85 3.93 3.93 3.99 3.99 4.05 4.05
